# Carrier masses: Y2Si3Se3F30, polymorph S73

The nominal charges in Y2Si3Se3F30 are Y +3, Si +4, Se +4 and F -1.

Band edges (VASP, r²SCAN without spin–orbit coupling; interpolated by BoltzTraP2)
| State | Share that it stands for at 300 K | k-points | Valence top (eV) | Conduction bottom (eV) | Gap (eV) | Fit's miss at held-out points (meV) |
| --- | --- | --- | --- | --- | --- | --- |
| S73 | 1.00 | 100 | −2.080 | 3.681 | 5.762 | 0.1 |

Effective masses at 300 K and a net doping of 10¹⁷ per cm³, in mₑ (BoltzTraP2; the conductivity mass is the harmonic mean of three perpendicular axes; k and [u v w], a lattice direction within 8°, refer to the cell that was run, which may be oblique and unlike the conventional one, and directions in round brackets are Cartesian in its frame; ± is the largest change with a tenth of the k-points left out)
| State | Carriers | Edge's character in the run that relaxed the cell | Edge at k | Valleys there, with spin | Band's width (eV) | Conductivity mass | Lightest | Heaviest | Density-of-states mass |
| --- | --- | --- | --- | --- | --- | --- | --- | --- | --- |
| S73 | holes | F p 75%, Se s 12% | (0, 0.5, 0.5) | 2 | 0.03 | over 30 | over 30 along [0 1 0] | over 30 along (0.70, 0.12, 0.71) | flat |
| S73 | electrons | Se p 54%, F p 31% | (0.5, 0, 0.5) | 2 | 0.15 | 11.4 ± 0.1 | 3.9 along [1 0 0] | over 30 along [1 1 2] | 10 |

The undoped crystal, with the gap for atoms at rest widened by 4.58 eV, as the dielectric-dependent hybrid of r²SCAN widens it
| State | T (K) | Gap (eV) | N_c (per cm³) | N_v (per cm³) | Carriers of each kind (per cm³) |
| --- | --- | --- | --- | --- | --- |
| S73 | 300 | 10.34 | 7.9×10²⁰ | 2.3×10²¹ | 1.9×10⁻⁶⁶ |
| S73 | 600 | 10.34 | 1.5×10²¹ | 3.2×10²¹ | 8.0×10⁻²³ |
| S73 | 900 | 10.34 | 2.1×10²¹ | 3.9×10²¹ | 3.2×10⁻⁸ |

No mobility from the Boltzmann equation
For holes: The holes' conductivity mass is over 3 electron masses, so they would go only about an atomic spacing between collisions, and band transport doesn't describe them.
For electrons: The electrons' conductivity mass is over 3 electron masses, so they would go only about an atomic spacing between collisions, and band transport doesn't describe them.

Wall time and hardware
VASP, r²SCAN, the density and the bands at 100 k-points, with their fit; 38 atoms; 841 s on 60 CPUs (Intel Xeon)
BoltzTraP2, four fits of the bands with their transport sums; 38 atoms; 18 s on 4 CPUs (Intel Xeon)
BoltzTraP2, one fit with the sums for the Hall factor; 38 atoms; 14 s on 16 CPUs (AMD EPYC)
